# Optical properties: Ta5Sb4As5Se8N18, polymorph S2

The nominal charges in Ta5Sb4As5Se8N18 are Ta +5, Sb +5, As +5, Se -2 and N -3.

Optical properties of Ta5Sb4As5Se8N18 in polymorph S2
Structure: S2 (P1), 40 atoms
Method: independent electrons in r²SCAN+rVV10, with an assumed damping of 0.1 eV
Left out: excitons, local fields (not in the ±; a field response has them), transitions that need a phonon, spin–orbit coupling in the spectrum, bands over 23 eV up, off-diagonal parts between bands


VASP, squared plasma energy along x, y, z (eV²; no gap; filling smeared by 0.2 eV; no spin)
5×2×2: 5.052, 0.022, 0.000
6×2×2: 3.119, 0.025, 0.000
7×2×2: 1.891, 0.005, 0.000
mean: 3.354, 0.017, 0.000
used in its place: principal plasma energies from a separate interpolation of the bands in BoltzTraP2 (their errors aren't in the ± below), along their own axes: under 0.01 eV along (0.00, 0.00, 1.00), 0.155 eV along (0.00, 1.00, 0.00) and 2.218 eV along (1.00, 0.00, 0.00)
no free electrons' plasma edge (ε₁ is already positive at 0.1 eV) along: y, z

First and highest prominent peaks of the mean ε₂ between bands from 0.3 to 10 eV
3.72 eV: 9.58

Colour of reflected daylight (CIELAB)
L* 63, a* 0, b* -2

Values (of the mean spectrum of three close k-meshes; ± is their scatter, and at least the last digit; the count along a₂ and a₃ wasn't varied)
Plasma energy of the free electrons, as a root mean square (eV): 1.28
Least principal plasma energy (eV): 0.00
Greatest principal plasma energy (eV): 2.22
Plasma edge along x, where ε₁ first rises through zero (eV): 0.60 ± 0.05
Reflectance at 193 nm (%): 31.7 ± 0.3
Reflectance at 450 nm (%): 33.1 ± 0.1
Reflectance at 589 nm (%): 31.2 ± 0.2
Reflectance at 1550 nm (%): 27.0 ± 1.1



Wall time and hardware
Rough PBE steps, only to start the orbitals (for the spectrum), in VASP at 600 eV, 40 atoms of S2 (P1), 32 k-points, 208 bands: 1186 s on 16 CPU cores (AMD EPYC)
r²SCAN+rVV10, self-consistent (for the spectrum), in VASP at 600 eV, 40 atoms of S2 (P1), 32 k-points, 208 bands: 2489 s on 16 CPU cores (AMD EPYC)
r²SCAN+rVV10, dielectric function at the held density (for the spectrum), in VASP at 600 eV, 40 atoms of S2 (P1), 12 k-points, 432 bands: 1028 s on 16 CPU cores (AMD EPYC)
r²SCAN+rVV10, dielectric function at the held density (for the spectrum; 2 runs of its k-mesh series together), in VASP at 600 eV, 40 atoms of S2 (P1), 16 k-points, 432 bands: 2336 s on 16 CPU cores (AMD EPYC)

Further known sources of error: the limited number of empty bands.
